# Excerpts of the DFT runs: Na5Zn3CuSi3Se3Cl18

Calculated with VASP (r²SCAN+rVV10).

The nominal charges in Na5Zn3CuSi3Se3Cl18 are Na +1, Zn +2, Cu +1, Si +4, Se -2 and Cl -1.

VASP, the last line of OSZICAR for every state that had DFT:
polymorph F1, state F1-1, 33 atoms: 1 F= -.27189766E+03 E0= -.27189766E+03  d E =-.720892E-23
    E0 / atoms = -271.89766 / 33 = -8.23932 eV
polymorph F3, state F3-1, 33 atoms: 1 F= -.27174992E+03 E0= -.27174992E+03  d E =-.387085E-16
    E0 / atoms = -271.74992 / 33 = -8.23485 eV
polymorph S11, state S11, 33 atoms: 1 F= -.27172552E+03 E0= -.27172552E+03  d E =-.274409E-12
    E0 / atoms = -271.72552 / 33 = -8.23411 eV
polymorph S10, state S10, 33 atoms: 1 F= -.27172175E+03 E0= -.27172175E+03  d E =-.121189E-21
    E0 / atoms = -271.72175 / 33 = -8.23399 eV
polymorph S7, state S7, 33 atoms: 1 F= -.27171492E+03 E0= -.27171492E+03  d E =-.135471E-15
    E0 / atoms = -271.71492 / 33 = -8.23379 eV
polymorph F2, state F2-1, 33 atoms: 1 F= -.27171464E+03 E0= -.27171464E+03  d E =-.142511E-20
    E0 / atoms = -271.71464 / 33 = -8.23378 eV
polymorph S5, state S5, 33 atoms: 1 F= -.27171095E+03 E0= -.27171095E+03  d E =-.810725E-12
    E0 / atoms = -271.71095 / 33 = -8.23367 eV
polymorph S13, state S13, 33 atoms: 1 F= -.27169147E+03 E0= -.27169147E+03  d E =-.490724E-23
    E0 / atoms = -271.69147 / 33 = -8.23307 eV
polymorph S20, state S19, 33 atoms: 1 F= -.27164067E+03 E0= -.27164067E+03  d E =-.496288E-26
    E0 / atoms = -271.64067 / 33 = -8.23154 eV
polymorph S20, state S20, 33 atoms: 1 F= -.27164069E+03 E0= -.27164069E+03  d E =-.376707E-25
    E0 / atoms = -271.64069 / 33 = -8.23154 eV
polymorph S4, state S4, 33 atoms: 1 F= -.27163222E+03 E0= -.27163222E+03  d E =-.837361E-21
    E0 / atoms = -271.63222 / 33 = -8.23128 eV
polymorph S4, state S6, 33 atoms: 1 F= -.27163161E+03 E0= -.27163161E+03  d E =-.466362E-26
    E0 / atoms = -271.63161 / 33 = -8.23126 eV
polymorph S16, state S16, 33 atoms: 1 F= -.27161304E+03 E0= -.27161304E+03  d E =-.939310E-13
    E0 / atoms = -271.61304 / 33 = -8.23070 eV
polymorph F3, state F3-3, 33 atoms: 1 F= -.27150039E+03 E0= -.27150039E+03  d E =-.155604E-19
    E0 / atoms = -271.50039 / 33 = -8.22728 eV
polymorph F1, state F1-SQS, 33 atoms: 1 F= -.27130796E+03 E0= -.27130796E+03  d E =-.379092E-14
    E0 / atoms = -271.30796 / 33 = -8.22145 eV
polymorph S167, state S167, 33 atoms: 1 F= -.27124590E+03 E0= -.27124590E+03  d E =-.585847E-20
    E0 / atoms = -271.24590 / 33 = -8.21957 eV
polymorph S818, state S818, 33 atoms: 1 F= -.27089164E+03 E0= -.27089164E+03  d E =-.520598E-24
    E0 / atoms = -270.89164 / 33 = -8.20884 eV
The same for the competing phases that are in no reaction up to 1200 K:
Cu8Se6Si, 30 atoms: 1 F= -.36145207E+03 E0= -.36145207E+03  d E =-.148361E-11
    E0 / atoms = -361.45207 / 30 = -12.04840 eV
Cu15Si4, 38 atoms: 1 F= -.38935512E+03 E0= -.38933805E+03  d E =-.341281E-01
    E0 / atoms = -389.33805 / 38 = -10.24574 eV
ClNa (a lone molecule), 2 atoms: 1 F= -.10822625E+02 E0= -.10822625E+02  d E =-.131849E-22
    E0 / atoms = -10.82263 / 2 = -5.41131 eV
Se2Si (a lone molecule), 3 atoms: 1 F= -.35734031E+02 E0= -.35734031E+02  d E =-.129153E-19
    E0 / atoms = -35.73403 / 3 = -11.91134 eV

VASP's OSZICAR for state F1-1:
       N       E                     dE             d eps       ncg     rms          rms(c)
DAV:   1    -0.271989082567E+03   -0.27199E+03   -0.63880E+00  6312   0.134E+01    0.464E+00
DAV:   2    -0.271906052286E+03    0.83030E-01   -0.10324E+00  7488   0.145E+01    0.327E+00
DAV:   3    -0.271901445774E+03    0.46065E-02   -0.16079E-01  7928   0.329E+00    0.192E+00
DAV:   4    -0.271899129583E+03    0.23162E-02   -0.48320E-02  7904   0.216E+00    0.253E-01
DAV:   5    -0.271898483862E+03    0.64572E-03   -0.14142E-02  7832   0.106E+00    0.171E-01
DAV:   6    -0.271898187955E+03    0.29591E-03   -0.11729E-03  8304   0.251E-01    0.127E-01
DAV:   7    -0.271897814158E+03    0.37380E-03   -0.39628E-04  7384   0.109E-01    0.356E-02
DAV:   8    -0.271897714557E+03    0.99601E-04   -0.83968E-05  6296   0.592E-02    0.224E-02
DAV:   9    -0.271897676984E+03    0.37573E-04   -0.27070E-05  4704   0.525E-02    0.855E-03
DAV:  10    -0.271897662445E+03    0.14539E-04   -0.87535E-05  5896   0.475E-02    0.989E-03
DAV:  11    -0.271897664413E+03   -0.19680E-05   -0.27322E-05  3816   0.273E-02
   1 F= -.27189766E+03 E0= -.27189766E+03  d E =-.720892E-23

VASP's OUTCAR for state F1-1, positions and forces, with the atoms in the order Na Na Na Na Na Si Si Si Cl Cl Cl Cl Cl Cl Cl Cl Cl Cl Cl Cl Cl Cl Cl Cl Cl Cl Cu Zn Zn Zn Se Se Se:
 POSITION                                       TOTAL-FORCE (eV/Angst)
 -----------------------------------------------------------------------------------
      1.16110      7.83347      3.45636        -0.002824     -0.003394      0.001557
      4.14959      2.99868      8.71725         0.006279      0.004341     -0.001255
      1.99164      8.00817      7.97087         0.006353     -0.003085     -0.000981
     -0.06754      0.05174      6.31575        -0.001774     -0.001212      0.015182
     -0.50876      2.96058      3.87694         0.007787      0.007040      0.006533
      0.03906      5.02713     10.92695         0.002602     -0.008819     -0.005768
      2.99186      4.45736      3.91753         0.001508      0.003040      0.005133
     -2.20015      0.56343     12.41306        -0.000189      0.011246      0.003412
      2.58570      5.54796      2.23677         0.000141      0.002039     -0.000968
      0.15694      3.92184      9.19221        -0.002767      0.002207      0.002567
      1.57443      4.44343     12.11327         0.001464     -0.007947     -0.008224
     -1.71706      4.48427     11.83369        -0.003824     -0.007531      0.003077
     -0.32848      1.28276     12.04664        -0.003770     -0.004046      0.001765
     -0.12559      3.22227      1.10651        -0.002849     -0.001268     -0.009608
      3.31023      1.22956     10.93546        -0.002746      0.003621      0.000927
      2.87256      8.63941      5.36803        -0.005815      0.000776      0.001569
     -1.27664      2.44573      6.42327        -0.001138     -0.003647     -0.003545
      2.22896      1.42794      7.29919        -0.005687      0.010003     -0.004008
     -1.24963     -0.23571      8.78404        -0.000150     -0.006094     -0.000110
      3.51135      5.68399      8.64293         0.002264      0.005311      0.003224
     -0.29889      7.12768      6.87799         0.002763      0.005647      0.004690
     -0.77731      6.70451      2.04799        -0.000696      0.004991     -0.005866
      0.40058      0.39070      3.60056        -0.000088     -0.005010     -0.002344
      2.87387      8.98894      1.56659         0.008742     -0.000022      0.021897
      4.48242      5.40182      4.92910         0.000748     -0.008181     -0.002788
      1.32241      4.69191      5.12701         0.002621      0.003057     -0.005855
     -1.10374      7.55060     12.59208        -0.008102      0.002567     -0.018766
      3.65504      1.42358      5.52571         0.006017      0.002683     -0.002792
      5.16427      8.75145      1.71616        -0.005695     -0.004784      0.002367
     -1.59496      7.14272      8.78449         0.003688      0.008136      0.001281
     -3.45625      7.80222     12.52685        -0.012309     -0.006715     -0.007723
      0.07868      7.22134     10.55576         0.003695      0.005145      0.004502
      3.38996      2.38112      3.32553         0.003748     -0.010098      0.000917
 -----------------------------------------------------------------------------------
    total drift:                                0.008024      0.011055      0.012387
